# A search for the first reaction for S1: Ba5VSe4N2

Its self-consistent runs, the preliminary ones and those for corrections included. Energies and band edges depend on the cutoff and k-points, and different programs and functionals share no zero
| Program | Functional | Cutoff (eV) | Cell | Å³/atom | k-points | Energy (eV) | Pressure (GPa) | Largest force (eV/Å) |
| --- | --- | --- | --- | --- | --- | --- | --- | --- |
| VASP | r2scan+rvv10 (spin) | 500 | Ba1Se1 | 36.534 | 8 | −46.29501 |  | 0.0000 |
| VASP | r2scan+rvv10 | 600 | Ba1Se1 | 36.180 | 8 | −46.29848 | −0.009 | 0.0000 |
| VASP | r2scan+rvv10 | 600 | Ba1Se1 | 36.180 | 20 | −46.30319 | −0.024 | 0.0000 |
| VASP | r2scan+rvv10 (spin) | 500 | V1N1 | 8.549 | 32 | −27.64671 |  | 0.0000 |
| VASP | r2scan+rvv10 | 600 | V1N1 | 8.445 | 96 | −27.66914 | −0.159 | 0.0000 |
| VASP | r2scan+rvv10 (spin) | 500 | V1N1 | 8.445 | 192 | −27.64930 |  | 0.0000 |
| VASP | r2scan+rvv10 | 500 | V1N1 | 8.445 | 192 | −27.64930 |  | 0.0000 |
| VASP | r2scan+rvv10 (spin) | 500 | V2N2 | 8.445 | 256 | −55.29806 |  | 0.0007 |
| VASP | r2scan+rvv10 (spin) | 500 | V2N2 | 8.445 | 96 | −55.29824 |  | 0.0000 |
| VASP | r2scan+rvv10 (spin) | 500 | V2N2 | 8.445 | 228 | −55.29691 |  | 0.0009 |
| VASP | r2scan+rvv10 | 600 | V1N1 | 8.445 | 462 | −27.66888 | −0.023 | 0.0000 |
| VASP | r2scan+rvv10 (spin) | 500 | Ba8V4N12 | 18.738 | 7 | −422.29680 |  | 0.2731 |
| VASP | r2scan+rvv10 | 600 | Ba8V4N12 | 18.215 | 6 | −422.48759 | 0.034 | 0.0255 |
| VASP | r2scan+rvv10 | 600 | Ba8V4N12 | 18.215 | 15 | −422.50160 | 0.044 | 0.0200 |
| VASP | r2scan+rvv10 (spin) | 500 | V1N1 | 8.681 | 20 | −27.23704 |  | 0.0000 |
| VASP | r2scan+rvv10 (spin) | 600 | V1N1 | 8.552 | 47 | −27.27027 | 0.491 | 0.0000 |
| VASP | r2scan+rvv10 (spin) | 600 | V1N1 | 8.553 | 47 | −27.27023 | 0.419 | 0.0000 |
| VASP | r2scan+rvv10 | 500 | V1N1 | 8.552 | 84 | −27.24618 |  | 0.0000 |
| VASP | r2scan+rvv10 (spin) | 500 | V1N1 | 8.552 | 84 | −27.24618 |  | 0.0000 |
| VASP | r2scan+rvv10 (spin) | 500 | V1N1 | 8.552 | 84 | −27.24218 |  | 0.0000 |
| VASP | r2scan+rvv10 (spin) | 500 | V2N2 | 8.552 | 144 | −54.69642 |  | 0.0000 |
| VASP | r2scan+rvv10 (spin) | 500 | V1N1 | 8.552 | 104 | −27.24408 |  | 0.0000 |
| VASP | r2scan+rvv10 (spin) | 500 | V2N2 | 8.552 | 144 | −54.69268 |  | 0.0000 |
| VASP | r2scan+rvv10 (spin) | 600 | V2N2 | 8.845 | 32 | −54.79830 | 0.096 | 0.0000 |
| VASP | r2scan+rvv10 (spin) | 600 | V2N2 | 8.845 | 275 | −54.79464 | 0.439 | 0.0000 |
| VASP | r2scan+rvv10 (spin) | 500 | N12Ba2 | 16.334 | 10 | −166.54326 |  | 0.3241 |
| VASP | r2scan+rvv10 | 600 | N12Ba2 | 15.895 | 8 | −166.66242 | 0.001 | 0.0168 |
| VASP | r2scan+rvv10 | 600 | N12Ba2 | 15.895 | 33 | −166.66243 | −0.115 | 0.0175 |
| VASP | r2scan+rvv10 (spin) | 500 | N12Ba2 | 17.441 | 8 | −166.39133 |  | 0.3710 |
| VASP | r2scan+rvv10 | 600 | N12Ba2 | 16.770 | 8 | −166.52631 | −0.020 | 0.0017 |
| VASP | r2scan+rvv10 | 600 | N12Ba2 | 16.770 | 24 | −166.52677 | −0.124 | 0.0020 |
